# More states and competing phases in DFT: BaEuZnBr6

DFT here is VASP in r²SCAN+rVV10.

ZnBr2, as DFT relaxed it:
P42/nmc (origin choice 1); a 3.843, b 3.843, c 11.454, α 90.0, β 90.0, γ 90.0
Zn 2a 0.000 0.000 0.000
Br 4d 0.500 0.000 0.128
Zn has 4 Br at 2.42 Å.

The relaxation of ZnBr2 on the coarser k-mesh, printed by the script:
step  energy/eV  volume/Å³  force/(eV/Å)  pressure/GPa  cycles
   1  -75.29761    180.406        0.0385        -0.685       8
   2  -75.31369    176.814        0.0467        -0.466      11
   3  -75.33043    170.227        0.0238        -0.087      12
   4  -75.33119    168.441        0.0034         0.071      10
   5  -75.33118    169.151         0.002         0.007      11

VASP's OSZICAR for ZnBr2, on the final 6×6×2 k-mesh:
       N       E                     dE             d eps       ncg     rms          rms(c)
DAV:   1    -0.753679003494E+02   -0.75368E+02   -0.10346E+00  2488   0.165E+01    0.113E+00
DAV:   2    -0.753347975362E+02    0.33103E-01   -0.20401E-01  2360   0.153E+01    0.283E-01
DAV:   3    -0.753350640727E+02   -0.26654E-03   -0.10856E-02  2800   0.298E+00    0.166E-01
DAV:   4    -0.753350733481E+02   -0.92755E-05   -0.34331E-03  2632   0.544E-01    0.633E-02
DAV:   5    -0.753350873671E+02   -0.14019E-04   -0.32594E-04  2664   0.352E-01    0.252E-02
DAV:   6    -0.753350030626E+02    0.84304E-04   -0.77457E-05  2640   0.199E-01    0.508E-03
DAV:   7    -0.753350133642E+02   -0.10302E-04   -0.70627E-06  2184   0.319E-02    0.291E-03
DAV:   8    -0.753350156452E+02   -0.22809E-05   -0.19022E-06  1472   0.213E-02    0.937E-04
DAV:   9    -0.753350175414E+02   -0.18963E-05   -0.60174E-07  1232   0.124E-02    0.407E-04
DAV:  10    -0.753350175233E+02    0.18169E-07   -0.22270E-07  1160   0.133E-02
   1 F= -.75335018E+02 E0= -.75335018E+02  d E =-.332720E-13

Ba9Eu6Br34, as DFT relaxed it:
I4/m; a 11.848, b 11.848, c 22.588, α 90.0, β 90.0, γ 90.0
Ba 2a 0.000 0.000 0.000
Ba 16i 0.858 0.682 0.157
Eu 4e 0.000 0.000 0.310
Eu 8h 0.609 0.823 0.000
Br 8g 0.500 0.000 0.078
Br 4d 0.500 0.000 0.250
Br 16i 0.787 0.919 0.080
Br 16i 0.090 0.804 0.238
Br 8h 0.777 0.642 0.000
Br 16i 0.788 0.071 0.378
Ba has 8 or 10 Br at 3.25–3.70 Å; Eu has 8 Br at 2.93–3.08 Å.

The relaxation of Ba9Eu6Br34 on the coarser k-mesh, printed by the script:
step    energy/eV  volume/Å³  force/(eV/Å)  pressure/GPa  cycles
   1   -1038.5352    1635.06        0.0848        -0.878      58
   2  -1038.69698   1602.575        0.0848        -0.307      39
   3  -1038.88613   1602.575        0.0897         -0.29      54
   4  -1038.89663   1570.737        0.0859          0.37      20
   5  -1038.94249   1585.475        0.0219          0.01      20

VASP's OSZICAR for Ba9Eu6Br34, on the final 3×3×3 k-mesh:
       N       E                     dE             d eps       ncg     rms          rms(c)
DAV:   1     0.520383774253E+04    0.52038E+04   -0.17610E+05  7200   0.158E+03
DAV:   2     0.569922434214E+03   -0.46339E+04   -0.44177E+04  7695   0.505E+02
DAV:   3    -0.906536553554E+03   -0.14765E+04   -0.13440E+04 11805   0.271E+02
DAV:   4    -0.110359919602E+04   -0.19706E+03   -0.19394E+03 11715   0.147E+02
DAV:   5    -0.111360401070E+04   -0.10005E+02   -0.99387E+01 12465   0.394E+01
DAV:   6    -0.111417439593E+04   -0.57039E+00   -0.56809E+00 12135   0.603E+00    0.878E+01
DAV:   7    -0.103511631343E+04    0.79058E+02   -0.51772E+01  9810   0.218E+01    0.687E+01
DAV:   8    -0.104145171852E+04   -0.63354E+01   -0.19173E+01 12630   0.236E+01    0.574E+01
DAV:   9    -0.103934303588E+04    0.21087E+01   -0.37680E+00 11610   0.166E+01    0.506E+01
DAV:  10    -0.104145726788E+04   -0.21142E+01   -0.52699E+01 11850   0.169E+01    0.424E+01
DAV:  11    -0.104157185858E+04   -0.11459E+00   -0.48296E+00 11490   0.569E+00    0.284E+01
DAV:  12    -0.104021856193E+04    0.13533E+01   -0.15849E+00 12375   0.105E+01    0.185E+01
DAV:  13    -0.103908591266E+04    0.11326E+01   -0.85332E-01 12720   0.916E+00    0.153E+01
DAV:  14    -0.104028884061E+04   -0.12029E+01   -0.90766E+00 12000   0.129E+01    0.316E+01
DAV:  15    -0.103936579781E+04    0.92304E+00   -0.10073E+00 10920   0.932E+00    0.143E+01
DAV:  16    -0.103989474778E+04   -0.52895E+00   -0.54361E-01 11295   0.494E+00    0.140E+01
DAV:  17    -0.103932295118E+04    0.57180E+00   -0.18714E-01 11730   0.498E+00    0.118E+01
DAV:  18    -0.103890806794E+04    0.41488E+00   -0.14169E-01 11745   0.408E+00    0.693E+00
DAV:  19    -0.103891957108E+04   -0.11503E-01   -0.90773E-02 12150   0.851E-01    0.512E+00
DAV:  20    -0.103904221408E+04   -0.12264E+00   -0.63410E-02 12165   0.159E+00    0.904E+00
DAV:  21    -0.103894509676E+04    0.97117E-01   -0.31930E-02 11310   0.139E+00    0.548E+00
DAV:  22    -0.103895747821E+04   -0.12381E-01   -0.42058E-02 12090   0.474E-01    0.343E+00
DAV:  23    -0.103898876099E+04   -0.31283E-01   -0.80525E-03 11205   0.732E-01    0.419E+00
DAV:  24    -0.103904261535E+04   -0.53854E-01   -0.30745E-02 11580   0.159E+00    0.727E+00
DAV:  25    -0.103902139892E+04    0.21216E-01   -0.14088E-02 11115   0.577E-01    0.661E+00
DAV:  26    -0.103900171743E+04    0.19681E-01   -0.25848E-02 12195   0.581E-01    0.457E+00
DAV:  27    -0.103901007562E+04   -0.83582E-02   -0.11917E-02 11295   0.379E-01    0.384E+00
DAV:  28    -0.103901602341E+04   -0.59478E-02   -0.44370E-03 11310   0.701E-01    0.390E+00
DAV:  29    -0.103902530884E+04   -0.92854E-02   -0.22902E-02 13140   0.570E-01    0.498E+00
DAV:  30    -0.103902180792E+04    0.35009E-02   -0.16388E-03 10110   0.140E-01    0.510E+00
DAV:  31    -0.103901481554E+04    0.69924E-02   -0.33838E-03 11145   0.152E-01    0.428E+00
DAV:  32    -0.103900962932E+04    0.51862E-02   -0.51317E-02 10620   0.752E-01    0.231E+00
DAV:  33    -0.103901390178E+04   -0.42725E-02   -0.39703E-03  9510   0.232E-01    0.127E+00
DAV:  34    -0.103901406584E+04   -0.16406E-03   -0.23454E-03 12405   0.223E-01    0.936E-01
DAV:  35    -0.103901429622E+04   -0.23038E-03   -0.65195E-04 11010   0.146E-01    0.655E-01
DAV:  36    -0.103901450003E+04   -0.20380E-03   -0.44477E-04 11370   0.114E-01    0.423E-01
DAV:  37    -0.103901455395E+04   -0.53920E-04   -0.12010E-04  8460   0.533E-02    0.413E-01
DAV:  38    -0.103901449060E+04    0.63344E-04   -0.19454E-04  7350   0.664E-02    0.212E-01
DAV:  39    -0.103901454849E+04   -0.57888E-04   -0.33124E-04  8325   0.788E-02    0.125E-01
DAV:  40    -0.103901458654E+04   -0.38054E-04   -0.89387E-05  7665   0.506E-02    0.111E-01
DAV:  41    -0.103901460636E+04   -0.19819E-04   -0.15327E-05  5400   0.307E-02    0.812E-02
DAV:  42    -0.103901464688E+04   -0.40512E-04   -0.10046E-04  5430   0.405E-02    0.144E-01
DAV:  43    -0.103901466873E+04   -0.21850E-04   -0.12607E-04  7560   0.555E-02    0.419E-02
DAV:  44    -0.103901471176E+04   -0.43037E-04   -0.44625E-05  6750   0.497E-02    0.582E-02
DAV:  45    -0.103901474502E+04   -0.33256E-04   -0.48641E-05  6855   0.557E-02    0.535E-02
DAV:  46    -0.103901477771E+04   -0.32690E-04   -0.69004E-05  7245   0.507E-02    0.489E-02
DAV:  47    -0.103901479508E+04   -0.17370E-04   -0.30469E-05  5235   0.222E-02    0.400E-02
DAV:  48    -0.103901480033E+04   -0.52555E-05   -0.49606E-06  4440   0.132E-02
   1 F= -.10390148E+04 E0= -.10389418E+04  d E =-.146099E+00  mag=    38.0001

EuBr3, as DFT relaxed it:
Cmcm; a 4.072, b 12.777, c 9.102, α 90.0, β 90.0, γ 90.0
Eu 4c 0.500 0.245 0.750
Br 8f 0.000 0.357 0.935
Br 4c 0.000 0.083 0.750
Eu has 8 Br at 2.90–3.16 Å.

The relaxation of EuBr3 on the coarser k-mesh, printed by the script:
step   energy/eV  volume/Å³  force/(eV/Å)  pressure/GPa  cycles
   1  -171.10558    249.848        0.1166        -0.364      24
   2  -171.12755    244.863        0.1179        -0.111      18
   3  -171.15317    239.139        0.0667        -0.034      18
   4  -171.15614    235.241        0.0135         0.158      15
   5  -171.15693    237.257         0.003        -0.199      15
   6  -171.15675    236.285        0.0011          0.17      13
   7   -171.1569    236.776        0.0027         0.042      14

VASP's OSZICAR for EuBr3, on the final 9×5×4 k-mesh:
       N       E                     dE             d eps       ncg     rms          rms(c)
DAV:   1     0.783366782114E+03    0.78337E+03   -0.34234E+04 16284   0.157E+03
DAV:   2     0.889500774919E+01   -0.77447E+03   -0.69638E+03 18056   0.376E+02
DAV:   3    -0.166634975801E+03   -0.17553E+03   -0.16826E+03 19916   0.188E+02
DAV:   4    -0.180201317074E+03   -0.13566E+02   -0.13323E+02 23912   0.609E+01
DAV:   5    -0.180732639946E+03   -0.53132E+00   -0.52938E+00 27648   0.113E+01
DAV:   6    -0.180780621223E+03   -0.47981E-01   -0.47899E-01 28722   0.199E+00    0.523E+01
DAV:   7    -0.169979212204E+03    0.10801E+02   -0.18486E+01 23960   0.351E+01    0.486E+01
DAV:   8    -0.170341376519E+03   -0.36216E+00   -0.14584E+00 24642   0.222E+01    0.366E+01
DAV:   9    -0.170993374144E+03   -0.65200E+00   -0.80853E-01 26067   0.535E+00    0.256E+01
DAV:  10    -0.171275176866E+03   -0.28180E+00   -0.20937E+00 24208   0.101E+01    0.230E+01
DAV:  11    -0.171062735487E+03    0.21244E+00   -0.91757E-01 25688   0.138E+01    0.108E+01
DAV:  12    -0.171018577707E+03    0.44158E-01   -0.90794E-01 25293   0.920E+00    0.616E+00
DAV:  13    -0.171104732278E+03   -0.86155E-01   -0.13146E-01 24393   0.156E+00    0.441E+00
DAV:  14    -0.171218739581E+03   -0.11401E+00   -0.49565E-01 25772   0.928E+00    0.406E+00
DAV:  15    -0.171166957079E+03    0.51783E-01   -0.26156E-01 24511   0.329E+00    0.264E+00
DAV:  16    -0.171171143714E+03   -0.41866E-02   -0.10891E-02 23033   0.583E-01    0.530E-01
DAV:  17    -0.171174443899E+03   -0.33002E-02   -0.66759E-03 25891   0.701E-01    0.619E-01
DAV:  18    -0.171173537680E+03    0.90622E-03   -0.40055E-03 26196   0.472E-01    0.220E-01
DAV:  19    -0.171173756218E+03   -0.21854E-03   -0.36004E-04 27790   0.101E-01    0.185E-01
DAV:  20    -0.171173857814E+03   -0.10160E-03   -0.26661E-04 25456   0.254E-01    0.786E-02
DAV:  21    -0.171173891895E+03   -0.34081E-04   -0.13326E-04 22620   0.512E-02    0.370E-02
DAV:  22    -0.171173891483E+03    0.41263E-06   -0.25748E-05 24296   0.420E-02    0.258E-02
DAV:  23    -0.171173893247E+03   -0.17639E-05   -0.15384E-05 14498   0.241E-02
   1 F= -.17117389E+03 E0= -.17115650E+03  d E =-.347852E-01  mag=    12.0700
